# Charges and bonding: SrCoCu3O4, polymorph S185

The nominal charges in SrCoCu3O4 are Sr +2, Co +3, Cu +1 and O -2.

Charges and bonding of SrCoCu3O4 in polymorph S185
Structure: S185 (P1), 18 atoms
Spins: parallel, the lowest order found in this cell; U − J: Co 4 eV, as calculated in VASP for this composition, chosen within the range tried to match half of HSE06's gap
Method: Bader basins of the density in r²SCAN+U with rVV10, by critic2

Bader charges (e) and basin volumes (Å³), as each element's mean (± is the change with lighter settings and to HSE06, and at least 0.01)
Sr: +1.61 ± 0.01, nominal charge +2, volume 17.5
Co: +1.58 ± 0.01, nominal charge +3, volume 9.9, sites from +1.57 to +1.59
Cu: +0.56 ± 0.01, nominal charge +1, volume 16.0, sites from +0.54 to +0.60
O: -1.22 ± 0.01, nominal charge -2, volume 13.5, sites from -1.27 to -1.19
Nominal charges are assumed with the formula, for every polymorph alike, and need not be this structure's oxidation states

Hirshfeld charges (e), as each element's mean
Sr +0.28, Co +0.40, Cu +0.24, O -0.35

Least density on the line between neighbours (e/Å³), as a mean, with their mean distance and the ELF there
Cu–O: 0.84 at 1.82 Å, ELF 0.25
Co–O: 0.79 at 1.88 Å, ELF 0.22
Sr–O: 0.24 at 2.51 Å, ELF 0.08
Cu–Cu: 0.19 at 2.73 Å, ELF 0.15
Sr–Cu: 0.05 at 3.48 Å, ELF 0.04

Range of the smooth density's electrostatic energy at the nuclei, among each element's sites (eV; not core levels: no exchange, correlation or one-centre terms)
Sr 0.07, Co 0.06, Cu 0.25, O 0.87

Moments of 0.1 μB or more, in spheres (radii O 0.81 Å, Co 0.82 Å; the spin outside is missed, so projected moments can be larger)
Co +2.85, +2.87; O +0.10, +0.12, +0.11, +0.15, +0.22, +0.17, +0.20, +0.14

Wall time and hardware
r²SCAN+rVV10+U, self-consistent (for the charges), in VASP at 600 eV, 18 atoms of S185 (P1), 36 k-points, 105 bands: 1166 s on 16 CPU cores (AMD EPYC)
r²SCAN+rVV10+U, ELF of converged orbitals (for the charges), in VASP at 600 eV, 18 atoms of S185 (P1), 36 k-points, 108 bands: 11 s on 16 CPU cores (AMD EPYC)
r²SCAN+U, self-consistent (for the charges' error bars), in VASP at 500 eV, 18 atoms of S185 (P1), 8 k-points, 105 bands: 168 s on 16 CPU cores (AMD EPYC)
HSE06, self-consistent from converged r²SCAN+U orbitals (for the charges' error bars), in VASP at 500 eV, 18 atoms of S185 (P1), 8 k-points, 96 bands: 1127 s on 16 CPU cores (AMD EPYC)
Bader basins in critic2, 18 atoms of S185 (P1), grid 108×120×108: 4.6 s with 16 CPU threads (AMD EPYC)
Hirshfeld charges in critic2, 18 atoms of S185 (P1), grid 108×120×108: 11.0 s with 16 CPU threads (AMD EPYC)
